# A search for the whole electrode reaction for S6: Tl4Bi3Sb13

Its self-consistent runs, the preliminary ones and those for corrections included. Energies and band edges depend on the cutoff and k-points, and different programs and functionals share no zero
| Program | Functional | Cutoff (eV) | Cell | Å³/atom | k-points | Energy (eV) | Pressure (GPa) | Largest force (eV/Å) |
| --- | --- | --- | --- | --- | --- | --- | --- | --- |
| VASP | r2scan+rvv10 (spin) | 500 | Sb1Bi1 | 33.947 | 13 | −83.26436 |  | 0.1441 |
| VASP | r2scan+rvv10 | 600 | Sb1Bi1 | 33.571 | 13 | −83.28290 | 0.007 | 0.0181 |
| VASP | r2scan+rvv10 | 600 | Sb1Bi1 | 33.571 | 44 | −83.22922 | 0.111 | 0.2502 |
| VASP | r2scan+rvv10 | 600 | Sb1Bi1 | 33.233 | 44 | −83.23636 | −0.015 | 0.0023 |
| VASP | r2scan+rvv10 (spin) | 500 | Tl6Sb2 | 32.352 | 9 | −366.47746 |  | 0.0326 |
| VASP | r2scan+rvv10 | 600 | Tl6Sb2 | 30.336 | 9 | −366.65388 | 0.043 | 0.0132 |
| VASP | r2scan+rvv10 | 600 | Tl6Sb2 | 30.336 | 40 | −366.58746 | 0.023 | 0.0115 |
| VASP | r2scan+rvv10 (spin) | 500 | Na6Bi2 | 30.743 | 8 | −139.37520 |  | 0.0110 |
| VASP | r2scan+rvv10 | 600 | Na6Bi2 | 30.071 | 8 | −139.39213 | −0.002 | 0.0044 |
| VASP | r2scan+rvv10 | 600 | Na6Bi2 | 30.071 | 21 | −139.44025 | 0.031 | 0.0041 |
| VASP | r2scan+rvv10 (spin) | 500 | Na6Sb2 | 29.037 | 8 | −74.83797 |  | 0.0082 |
| VASP | r2scan+rvv10 | 600 | Na6Sb2 | 28.622 | 8 | −74.84771 | −0.003 | 0.0017 |
| VASP | r2scan+rvv10 | 600 | Na6Sb2 | 28.622 | 21 | −74.87871 | 0.056 | 0.0012 |
| VASP | r2scan+rvv10 (spin) | 500 | Na16Tl8 | 29.385 | 4 | −476.68320 |  | 0.0881 |
| VASP | r2scan+rvv10 | 600 | Na16Tl8 | 28.856 | 7 | −476.53277 | 0.011 | 0.0156 |
| VASP | r2scan+rvv10 | 600 | Na16Tl8 | 28.856 | 24 | −476.55201 | 0.053 | 0.0386 |
| VASP | r2scan+rvv10 (spin) | 500 | Na18Sb6 | 29.055 | 4 | −224.53378 |  | 0.0410 |
| VASP | r2scan+rvv10 | 600 | Na18Sb6 | 28.593 | 4 | −224.57490 | −0.018 | 0.0059 |
| VASP | r2scan+rvv10 | 600 | Na18Sb6 | 28.593 | 12 | −224.64549 | 0.052 | 0.0056 |
| VASP | r2scan+rvv10 (spin) | 500 | Bi1Na6Sb1 | 29.889 | 8 | −107.09927 |  | 0.0347 |
| VASP | r2scan+rvv10 | 600 | Bi1Na6Sb1 | 29.295 | 8 | −107.11243 | 0.031 | 0.0113 |
| VASP | r2scan+rvv10 | 600 | Bi1Na6Sb1 | 29.295 | 21 | −107.15207 | 0.084 | 0.0104 |
| VASP | r2scan+rvv10 (spin) | 500 | Na2Tl2 | 26.233 | 8 | −112.26077 |  | 0.0000 |
| VASP | r2scan+rvv10 | 600 | Na2Tl2 | 25.808 | 8 | −112.26786 | −0.004 | 0.0000 |
| VASP | r2scan+rvv10 | 600 | Na2Tl2 | 25.808 | 47 | −112.43711 | −0.264 | 0.0000 |
